# A search for the easiest sulfiding for F1-1: KGdAl8O14

Its self-consistent runs, the preliminary ones and those for corrections included. Energies and band edges depend on the cutoff and k-points, and different programs and functionals share no zero
| Program | Functional | Cutoff (eV) | Cell | Å³/atom | k-points | Energy (eV) | Pressure (GPa) | Largest force (eV/Å) |
| --- | --- | --- | --- | --- | --- | --- | --- | --- |
| VASP | r2scan+rvv10 (spin) | 500 | Al4O6 | 8.514 | 13 | −95.09788 |  | 0.0294 |
| VASP | r2scan+rvv10 | 600 | Al4O6 | 8.441 | 10 | −95.10422 | 0.030 | 0.0027 |
| VASP | r2scan+rvv10 | 600 | Al4O6 | 8.441 | 32 | −95.10554 | 0.064 | 0.0028 |
| VASP | r2scan+rvv10 (spin) | 500 | Gd4Al4O12 | 10.325 | 10 | −330.23234 |  | 0.0381 |
| VASP | r2scan+rvv10 (spin) | 600 | Gd4Al4O12 | 10.267 | 8 | −330.27771 | 0.022 | 0.0041 |
| VASP | r2scan+rvv10 (spin) | 500 | Gd4Al4O12 | 10.267 | 10 | −330.24620 |  | 0.0051 |
| VASP | r2scan+rvv10 (spin) | 500 | Gd4Al4O12 | 10.267 | 10 | −330.23663 |  | 0.0046 |
| VASP | r2scan+rvv10 (spin) | 500 | Gd4Al4O12 | 10.267 | 10 | −330.24016 |  | 0.0046 |
| VASP | r2scan+rvv10 (spin) | 600 | Gd4Al4O12 | 10.267 | 26 | −330.28981 | −0.015 | 0.0049 |
| VASP | r2scan+rvv10 (spin) | 500 | K16Al16O32 | 14.321 | 4 | −604.81693 |  | 0.1007 |
| VASP | r2scan+rvv10 | 600 | K16Al16O32 | 14.055 | 3 | −604.88695 | −0.032 | 0.0154 |
| VASP | r2scan+rvv10 | 600 | K16Al16O32 | 14.055 | 12 | −604.89090 | −0.039 | 0.0165 |
| VASP | r2scan+rvv10 (spin) | 500 | K2Al22O34 | 10.652 | 4 | −550.91086 |  | 0.0775 |
| VASP | r2scan+rvv10 | 600 | K2Al22O34 | 10.560 | 3 | −550.91784 | 0.015 | 0.0062 |
| VASP | r2scan+rvv10 | 600 | K2Al22O34 | 10.560 | 12 | −550.92272 | 0.005 | 0.0052 |
| VASP | r2scan+rvv10 | 600 | S1H2 | 650.000 | 1 | −14.82476 | −0.001 | 0.0001 |
| VASP | r2scan+rvv10 | 600 | S1H2 | 650.000 | 1 | −14.82476 | −0.001 | 0.0002 |
| VASP | r2scan+rvv10 | 600 | O1H2 | 650.000 | 1 | −15.06425 | −0.002 | 0.0013 |
| VASP | r2scan+rvv10 | 600 | O1H2 | 650.000 | 1 | −15.06426 | −0.002 | 0.0012 |
| VASP | r2scan+rvv10 (spin) | 500 | K1Gd1S2 | 26.540 | 8 | −72.72768 |  | 0.0080 |
| VASP | r2scan+rvv10 (spin) | 600 | K1Gd1S2 | 26.064 | 8 | −72.72919 | −0.003 | 0.0011 |
| VASP | r2scan+rvv10 (spin) | 500 | K2Gd2S4 | 26.064 | 13 | −145.46980 |  | 0.0075 |
| VASP | r2scan+rvv10 (spin) | 500 | K1Gd1S2 | 26.064 | 10 | −72.73291 |  | 0.0027 |
| VASP | r2scan+rvv10 (spin) | 500 | K1Gd1S2 | 26.064 | 8 | −72.73304 |  | 0.0052 |
| VASP | r2scan+rvv10 (spin) | 500 | K2Gd2S4 | 26.064 | 5 | −145.45855 |  | 0.0036 |
| VASP | r2scan+rvv10 (spin) | 500 | K1Gd1S2 | 26.064 | 10 | −72.72922 |  | 0.0033 |
| VASP | r2scan+rvv10 (spin) | 500 | K2Gd2S4 | 26.064 | 21 | −145.47065 |  | 0.0079 |
| VASP | r2scan+rvv10 (spin) | 500 | K1Gd1S2 | 26.064 | 20 | −72.73312 |  | 0.0029 |
| VASP | r2scan+rvv10 (spin) | 600 | K1Gd1S2 | 26.064 | 32 | −72.74531 | −0.035 | 0.0033 |
